# Thermal expansion and heat capacity: In2Ni3Si3, polymorph S9

The nominal charges in In2Ni3Si3 are In +3, Ni +2 and Si -4.

Thermal expansion and heat capacity of polymorph S9, from harmonic phonons in the learned potential
| At 300 K | Value | Error bar | The bar covers |
| --- | --- | --- | --- |
| Volume expansion, first order (10⁻⁶/K) | 48.6 | ±7.7 | supercell, mesh and strain; the two theories |
| Volume expansion, quasi-harmonic over volume (10⁻⁶/K) | 56.3 | ±7.8 | the two theories; the fit's range |
| Grüneisen parameter, αBV/Cv | 1.98 | ±0.31 | supercell, mesh and strain; the two theories |
| Cp (J/(K mol of atoms)) | 23.33 | ±0.21 | supercell, mesh and strain; the expansion's bar |
| Vibrational entropy (J/(K mol of atoms)) | 31.19 | ±0.01 | supercell, mesh and strain |
| Static bulk modulus (GPa) | 102.3 | ±0.1 | supercell, mesh and strain |
| Bulk modulus, quasi-harmonic over volume (GPa) | 85.7 | ±1.3 | the fit's range |
| Cp (J/(g K)) | 0.381 | ±0.003 | supercell, mesh and strain; the expansion's bar |
| Debye temperature of the hot limit, from the mean square frequency (K) | 428 | not calculated | nothing |

Linear expansion of S9 at 300 K, to first order (10⁻⁶/K)
| Run | Along a | Along b | Along c | Least principal value | Middle | Greatest |
| --- | --- | --- | --- | --- | --- | --- |
| Main | 22.8 | 14.7 | 10.8 | 10.6 | 14.7 | 23.2 |
| Repeated with other settings | 22.8 | 14.8 | 10.7 | 10.6 | 14.8 | 23.2 |

Against temperature
| T (K) | Volume expansion, first order (10⁻⁶/K) | Volume expansion, quasi-harmonic over volume (10⁻⁶/K) | Cp, first order (J/(g K)) | Bulk modulus, quasi-harmonic over volume (GPa) |
| --- | --- | --- | --- | --- |
| 100 | 33.4 | 36.0 | 0.225 | 95.3 |
| 200 | 44.9 | 49.8 | 0.339 | 90.6 |
| 300 | 48.6 | 56.3 | 0.381 | 85.7 |
| 400 | 50.1 | 61.0 | 0.401 | 80.6 |
| 600 | 51.2 | none | 0.421 | none |
| 900 | 51.7 | none | 0.440 | none |

Sources of the error bar on the first-order volume expansion of S9, added in quadrature
| Source | Arithmetic | Change (10⁻⁶/K) |
| --- | --- | --- |
| supercell, mesh and strain | 48.56 − 48.59 | −0.03 |
| the two theories | 56.26 − 48.59 | 7.67 |

Limits and warnings
No bar covers anharmonicity beyond the quasi-harmonic level or the functional's error.
For In in S9 48% of the rms force isn't harmonic at 600 K, so that element's motion is rough from there.
No separate long-range electric term is added to the phonons, so the splitting of longitudinal from transverse optical modes is missing at Γ and rough near it.
Values above room temperature assume that the phase survives. The electrons' heat capacity is left out.

Wall time and hardware
The relaxation and the phonons at rest, under strain and at each volume, with their tests, in the learned potential, for S9 (16 atoms in the cell): 119 s on one H100 and 20 CPU cores, both shared with up to five other calculations.


The route over volume fits a parabola to the phonons' free energy and entropy. On the same volumes, other polynomials give:
| T (K) | Fit | Volume expansion (10⁻⁶/K) | Bulk modulus (GPa) |
| --- | --- | --- | --- |
| 300 | Parabola, as above | 56.3 | 85.7 |
| 300 | Cubic | 53.2 | 90.5 |
| 300 | Quartic | 53.2 | 90.5 |
So these quasi-harmonic values hang on the fit's order, which no bar covers. The higher orders also follow the noise more, so they
  don't replace the parabola's.